# A pull to the peak of the stress for F1-1: LiScAlPbBr9

Its self-consistent runs, the preliminary ones and those for corrections included. Energies and band edges depend on the cutoff and k-points, and different programs and functionals share no zero. A gap that is reported also takes in k-points off these meshes
| Program | Functional | Cutoff (eV) | Cell | Å³/atom | k-points | Energy (eV) | Band edges on its mesh (eV) | Pressure (GPa) | Largest force (eV/Å) |
| --- | --- | --- | --- | --- | --- | --- | --- | --- | --- |
| Our DFT code | r2scan+rvv10 | 500 | Li2Pb2Sc2Al2Br18 | 30.860 | 10 | −79890.57810 | 1.8592 5.3053 | −0.002 | 0.0020 |
| Our DFT code | r2scan+rvv10 | 500 | Li2Pb2Sc2Al2Br18 | 30.860 | 26 | −79890.57826 | 1.8592 5.3037 | −0.002 | 0.0020 |
| Our DFT code | r2scan+rvv10 | 500 | Li2Pb2Sc2Al2Br18 | 30.994 | 13 | −79890.57423 | 1.8053 5.2620 | −0.027 | 0.0012 |
| Our DFT code | r2scan+rvv10 | 500 | Li2Pb2Sc2Al2Br18 | 31.305 | 13 | −79890.56983 | 1.7113 5.1705 | −0.158 | 0.0020 |
| Our DFT code | r2scan+rvv10 | 500 | Li2Pb2Sc2Al2Br18 | 31.305 | 13 | −79890.56836 | 1.6995 5.1624 | −0.165 | 0.0023 |
| Our DFT code | r2scan+rvv10 | 500 | Li2Pb2Sc2Al2Br18 | 30.993 | 13 | −79890.57015 | 1.8063 5.2695 | −0.009 | 0.0013 |
| Our DFT code | r2scan+rvv10 | 500 | Li2Pb2Sc2Al2Br18 | 30.993 | 13 | −79890.57025 | 1.8009 5.2632 | −0.010 | 0.0010 |
| Our DFT code | r2scan+rvv10 | 500 | Li2Pb2Sc2Al2Br18 | 30.993 | 13 | −79890.57238 | 1.8054 5.2623 | −0.029 | 0.0018 |
| Our DFT code | r2scan+rvv10 | 500 | Li2Pb2Sc2Al2Br18 | 31.047 | 13 | −79890.57444 | 1.7896 5.2462 | −0.051 | 0.0023 |
| Our DFT code | r2scan+rvv10 | 500 | Li2Pb2Sc2Al2Br18 | 31.593 | 13 | −79890.52320 | 1.6069 5.0784 | −0.145 | 0.0017 |
| Our DFT code | r2scan+rvv10 | 500 | Li2Pb2Sc2Al2Br18 | 31.652 | 13 | −79890.52398 | 1.5865 5.0604 | −0.173 | 0.0015 |
| Our DFT code | r2scan+rvv10 | 500 | Li2Pb2Sc2Al2Br18 | 31.643 | 13 | −79890.52408 | 1.5888 5.0635 | −0.170 | 0.0012 |
| Our DFT code | r2scan+rvv10 | 500 | Li2Pb2Sc2Al2Br18 | 32.409 | 13 | −79890.39739 | 1.3474 4.8427 | −0.216 | 0.0019 |
| Our DFT code | r2scan+rvv10 | 500 | Li2Pb2Sc2Al2Br18 | 32.378 | 13 | −79890.41338 | 1.3506 4.8531 | −0.227 | 0.0015 |
| Our DFT code | r2scan+rvv10 | 500 | Li2Pb2Sc2Al2Br18 | 32.202 | 13 | −79890.43117 | 1.4025 4.9008 | −0.218 | 0.0024 |
| Our DFT code | r2scan+rvv10 | 500 | Li2Pb2Sc2Al2Br18 | 31.978 | 13 | −79890.44894 | 1.4786 4.9639 | −0.212 | 0.0021 |
| Our DFT code | r2scan+rvv10 | 500 | Li2Pb2Sc2Al2Br18 | 31.601 | 13 | −79890.45557 | 1.6076 5.0731 | −0.137 | 0.0008 |
| Our DFT code | r2scan+rvv10 | 500 | Li2Pb2Sc2Al2Br18 | 31.747 | 13 | −79890.45496 | 1.5544 5.0307 | −0.155 | 0.0016 |
| Our DFT code | r2scan+rvv10 | 500 | Li2Pb2Sc2Al2Br18 | 31.707 | 13 | −79890.45573 | 1.5676 5.0428 | −0.146 | 0.0008 |
| Our DFT code | r2scan+rvv10 | 500 | Li2Pb2Sc2Al2Br18 | 31.690 | 13 | −79890.45602 | 1.5730 5.0481 | −0.142 | 0.0017 |
| Our DFT code | r2scan+rvv10 | 500 | Li2Pb2Sc2Al2Br18 | 31.347 | 13 | −79890.55572 | 1.6860 5.1530 | −0.120 | 0.0014 |
| Our DFT code | r2scan+rvv10 | 500 | Li2Pb2Sc2Al2Br18 | 31.336 | 13 | −79890.55577 | 1.6896 5.1564 | −0.114 | 0.0006 |
| Our DFT code | r2scan+rvv10 | 500 | Li2Pb2Sc2Al2Br18 | 31.748 | 13 | −79890.47622 | 1.5473 5.0349 | −0.126 | 0.0017 |
| Our DFT code | r2scan+rvv10 | 500 | Li2Pb2Sc2Al2Br18 | 31.728 | 13 | −79890.47901 | 1.5547 5.0401 | −0.136 | 0.0016 |
| Our DFT code | r2scan+rvv10 | 500 | Li2Pb2Sc2Al2Br18 | 31.562 | 13 | −79890.48543 | 1.6168 5.0865 | −0.143 | 0.0016 |
| Our DFT code | r2scan+rvv10 | 500 | Li2Pb2Sc2Al2Br18 | 31.605 | 13 | −79890.48488 | 1.5986 5.0741 | −0.133 | 0.0014 |
| Our DFT code | r2scan+rvv10 | 500 | Li2Pb2Sc2Al2Br18 | 31.546 | 13 | −79890.48626 | 1.6199 5.0914 | −0.119 | 0.0008 |
| Our DFT code | r2scan+rvv10 | 500 | Li2Pb2Sc2Al2Br18 | 31.435 | 13 | −79890.48790 | 1.6586 5.1246 | −0.091 | 0.0019 |
| Our DFT code | r2scan+rvv10 | 500 | Li2Pb2Sc2Al2Br18 | 31.433 | 13 | −79890.48795 | 1.6591 5.1257 | −0.090 | 0.0023 |
| Our DFT code | r2scan+rvv10 | 500 | Li2Pb2Sc2Al2Br18 | 31.490 | 13 | −79890.54134 | 1.6388 5.1093 | −0.145 | 0.0015 |
| Our DFT code | r2scan+rvv10 | 500 | Li2Pb2Sc2Al2Br18 | 31.845 | 13 | −79890.49735 | 1.5232 5.0050 | −0.193 | 0.0021 |
| Our DFT code | r2scan+rvv10 | 500 | Li2Pb2Sc2Al2Br18 | 31.823 | 13 | −79890.49834 | 1.5285 5.0154 | −0.181 | 0.0013 |
| Our DFT code | r2scan+rvv10 | 500 | Li2Pb2Sc2Al2Br18 | 31.826 | 13 | −79890.49853 | 1.5274 5.0160 | −0.181 | 0.0022 |
